# The filling of voids for S1: Ba2AuF7

Its self-consistent runs, the preliminary ones and those for corrections included. Energies and band edges depend on the cutoff and k-points, and different programs and functionals share no zero
| Program | Functional | Cutoff (eV) | Cell | Å³/atom | k-points | Energy (eV) | Pressure (GPa) | Largest force (eV/Å) |
| --- | --- | --- | --- | --- | --- | --- | --- | --- |
| VASP | r2scan+rvv10 (spin) | 500 | Ba4Au2F14 | 16.204 | 6 | −308.93096 |  | 0.0370 |
| VASP | r2scan+rvv10 | 600 | Ba4Au2F14 | 16.216 | 6 | −308.89200 | −0.058 | 0.0020 |
| VASP | r2scan+rvv10 (spin) | 500 | Ba4Au2F14H4 | 16.396 | 10 | −325.08445 |  | 7.0005 |
| VASP | r2scan+rvv10 | 600 | Ba4Au2F14H4 | 15.122 | 7 | −327.28707 | −0.053 | 0.0624 |
| VASP | r2scan+rvv10 | 600 | Ba4Au2F14H4 | 15.127 | 7 | −327.28957 | −0.104 | 0.0338 |
| VASP | r2scan+rvv10 (spin) | 500 | Ba4Au2F14H4 | 16.353 | 10 | −325.13638 |  | 5.5744 |
| VASP | r2scan+rvv10 | 600 | Ba4Au2F14H4 | 15.157 | 7 | −327.28886 | −0.006 | 0.0500 |
| VASP | r2scan+rvv10 | 600 | Ba4Au2F14H4 | 15.146 | 7 | −327.29018 | −0.007 | 0.0230 |
| VASP | r2scan+rvv10 (spin) | 500 | Ba4Au2F14H1 | 15.699 | 6 | −313.20673 |  | 0.5552 |
| VASP | r2scan+rvv10 (spin) | 600 | Ba4Au2F14H1 | 15.818 | 9 | −313.26470 | 0.005 | 0.0246 |
| VASP | r2scan+rvv10 (spin) | 500 | Ba4Au2F14H4 | 15.146 | 10 | −327.30191 |  | 0.0657 |
| VASP | r2scan+rvv10 | 600 | Ba4Au2F14H4 | 15.144 | 10 | −327.29025 | 0.028 | 0.0125 |
| VASP | r2scan+rvv10 | 600 | Ba4Au2F14H4 | 15.144 | 32 | −327.29024 | −0.038 | 0.0126 |
| VASP | r2scan+rvv10 (spin) | 500 | Ba2Au4F16 | 16.713 | 6 | −343.55286 |  | 0.1483 |
| VASP | r2scan+rvv10 | 600 | Ba2Au4F16 | 15.686 | 6 | −343.65658 | 0.003 | 0.0116 |
| VASP | r2scan+rvv10 | 600 | Ba2Au4F16 | 15.686 | 14 | −343.65633 | −0.092 | 0.0125 |
| VASP | r2scan+rvv10 (spin) | 500 | F6H2Ba2 | 14.082 | 14 | −111.13990 |  | 0.0955 |
| VASP | r2scan+rvv10 | 600 | F6H2Ba2 | 13.691 | 11 | −111.13955 | 0.006 | 0.0083 |
| VASP | r2scan+rvv10 | 600 | F6H2Ba2 | 13.691 | 48 | −111.13933 | 0.042 | 0.0082 |
| VASP | r2scan+rvv10 (spin) | 500 | Ba4H24F32 | 10.942 | 6 | −416.03069 |  | 0.1907 |
| VASP | r2scan+rvv10 | 600 | Ba4H24F32 | 10.552 | 4 | −416.08409 | 0.123 | 0.0212 |
| VASP | r2scan+rvv10 | 600 | Ba4H24F32 | 10.552 | 8 | −416.08449 | 0.037 | 0.0210 |
| VASP | r2scan+rvv10 | 600 | Ba4Au2F14H4 | 15.144 | 18 | −327.29037 | −0.035 | 0.0127 |
